# The study of a defect for S24: Zn4HI7

Its self-consistent runs, the preliminary ones and those for corrections included. Energies and band edges depend on the cutoff and k-points, and different programs and functionals share no zero. A gap that is reported also takes in k-points off these meshes
| Program | Functional | Cutoff (eV) | Cell | Å³/atom | k-points | Energy (eV) | Band edges on its mesh (eV) | Pressure (GPa) | Largest force (eV/Å) |
| --- | --- | --- | --- | --- | --- | --- | --- | --- | --- |
| Our DFT code | r2scan+rvv10 | 500 | Zn8H2I14 | 35.831 | 7 | −132004.96786 | 3.2025 6.6894 | −0.130 | 0.0225 |
| Our DFT code | r2scan+rvv10 | 500 | Zn8H2I14 | 35.595 | 7 | −132004.97118 | 3.2829 6.7879 | 0.000 | 0.0004 |
| Our DFT code | r2scan+rvv10 | 500 | Zn8H2I14 | 35.595 | 18 | −132004.97297 | 3.2828 6.7879 | −0.001 | 0.0009 |
| Our DFT code | r2scan (the frozen core as stored) | 500 | Zn8H2I14 | 35.595 | 7 | −132044.06330 | 3.2932 6.8318 | 0.636 | 0.0137 |
| Our DFT code | r2scan (the frozen core as stored) | 500 | Zn8H2I14 | 35.595 | 18 | −132044.06499 | 3.2931 6.8318 | 0.635 | 0.0137 |
| Our DFT code | r2scan (the frozen core as stored) | 500 | Zn8H2I14 | 35.595 | 18 | −132044.06499 | 3.2931 6.8318 |  |  |
| Our DFT code | hse06 (the frozen core as stored) | 500 | Zn8H2I14 | 35.595 | 3 | −131843.71431 | 2.9218 7.0415 |  |  |
| Our DFT code | r2scan (the frozen core as stored) | 500 | Zn8H2I14 | 35.595 | 12 | −132044.06488 | 3.2931 6.8318 | 0.635 | 0.0137 |
| VASP | r2scan | 420 | Zn8H2I14 | 35.595 | 12 | −436.35020 |  | 0.519 | 0.0183 |
| VASP | r2scan+rvv10 | 420 | Zn8H2I14 | 35.595 | 12 | −429.68128 |  | 0.154 | 0.0328 |
| Our DFT code | r2scan | 500 | Zn8H2I14 | 35.595 | 7 | −132044.07862 | 3.2940 6.8339 | 0.637 | 0.0135 |
| Our DFT code | r2scan | 500 | Zn8H2I14 | 35.595 | 18 | −132044.08031 | 3.2939 6.8338 | 0.636 | 0.0137 |
| Our DFT code | r2scan | 500 | Zn8H2I14 | 35.595 | 7 | −132044.07862 | 3.2940 6.8339 |  |  |
| Our DFT code | r2scan | 500 | Zn8H2I14 | 35.595 | 10 | −132044.07862 | 3.2940 6.8338 |  |  |
| VASP | r2scan+rvv10 | 420 | H2 | 764.940 | 1 | −6.80923 |  | −0.011 | 0.0265 |
| VASP | r2scan+rvv10 (spin) | 420 | O2 | 764.940 | 1 | −11.34130 |  | −0.025 | 1.5171 |
| VASP | r2scan+rvv10 | 420 | Zn2 | 14.347 | 150 | −17.13515 |  | −1.587 | 0.0000 |
| Our DFT code | r2scan+rvv10 (spin) | 500 | Zn16I32 | 40.875 | 3 | −294054.61516 | 2.6645 6.1622 | −0.680 | 0.0307 |
| Our DFT code | r2scan+rvv10 | 500 | Zn16I32 | 36.257 | 3 | −294055.22134 | 4.1454 7.3950 | 0.023 | 0.0216 |
| Our DFT code | r2scan+rvv10 | 500 | Zn16I32 | 36.257 | 6 | −294055.22225 | 4.1454 7.3950 | 0.023 | 0.0214 |
| Our DFT code | r2scan+rvv10 (spin) | 500 | Zn2O2 | 11.788 | 24 | −7787.06338 | 6.9859 8.1643 | −1.095 | 0.0190 |
| Our DFT code | r2scan+rvv10 | 500 | Zn2O2 | 11.702 | 21 | −7787.06354 | 7.0969 8.2884 | 0.007 | 0.0049 |
| Our DFT code | r2scan+rvv10 | 500 | Zn2O2 | 11.702 | 76 | −7787.06515 | 7.0955 8.2879 | 0.011 | 0.0048 |

Its other runs
| Program | Run | Functional | Cutoff or basis | Atoms | k-mesh | Charge | Energy (eV) | Levels round the gap (eV) |
| --- | --- | --- | --- | --- | --- | --- | --- | --- |
| VASP | supercell | pbesol | 420 eV | 48 | one point |  | −109.92184 | 0.540 0.694 3.923 3.993 |
| VASP | supercell | pbesol | 420 eV | 48 | one point | -1 | −111.06381 | 1.113 1.567 3.832 3.984 |
| VASP | supercell | pbesol | 420 eV | 48 | one point | +1 | −112.66311 | 0.608 0.641 0.664 3.917 |
| VASP | supercell | pbesol | 420 eV | 48 | one point | +1 | −112.65889 | 0.606 0.644 0.658 3.917 |
| VASP | supercell | pbesol | 420 eV | 48 | one point | +1 | −112.66204 | 0.603 0.648 0.666 3.917 |
| VASP | supercell | pbesol | 420 eV | 48 | one point | +1 | −112.79767 | 0.584 0.629 3.929 4.000; 0.552 0.630 0.683 0.741 |
| VASP | supercell | pbesol | 420 eV | 48 | one point | +3 | −113.86405 | 0.498 0.537 0.561 0.612 |
| VASP | supercell | pbesol | 420 eV | 48 | one point | +3 | −113.87082 | 0.497 0.534 0.558 0.612 |
| VASP | supercell | pbesol | 420 eV | 48 | one point | +3 | −113.87393 | 0.493 0.535 0.571 0.615 |
| VASP | supercell | pbesol | 420 eV | 48 | one point | +3 | −114.03471 | 0.489 0.510 0.610 3.909; 0.482 0.536 0.597 0.628 |
| VASP | supercell | pbesol | 420 eV | 48 | one point |  | −112.09607 | 0.627 0.692 3.932 4.010; 0.648 0.709 0.742 3.935 |
| VASP | supercell | pbesol | 420 eV | 48 | one point |  | −112.10642 | 0.617 0.683 3.933 4.017; 0.626 0.702 0.764 3.936 |
| VASP | supercell | pbesol | 420 eV | 48 | one point | +2 | −113.30414 | 0.537 0.604 0.624 3.914; 0.532 0.576 0.621 0.656 |
| VASP | supercell | pbesol | 420 eV | 48 | one point | +2 | −114.51244 | 0.623 0.690 2.135 3.996; 0.600 0.648 0.749 2.136 |
| VASP | supercell | pbesol | 420 eV | 48 | one point | +2 | −113.40442 | 0.511 0.608 3.922 3.991; 0.499 0.553 0.598 0.650 |
| VASP | supercell | r2scan+rvv10 | 420 eV | 48 | one point |  | −859.30827 | 0.334 0.482 4.202 4.277 |
| VASP | supercell | r2scan+rvv10 | 420 eV | 48 | one point | -1 | −861.05447 | 0.946 1.327 4.110 4.298 |
| VASP | supercell | r2scan+rvv10 | 420 eV | 48 | one point | +1 | −862.23021 | 0.391 0.435 0.446 4.210 |
| VASP | supercell | r2scan+rvv10 | 420 eV | 48 | one point |  | −862.12140 | 0.396 0.486 4.261 4.330; 0.406 0.490 0.983 4.262 |
| VASP | supercell | r2scan+rvv10 | 420 eV | 48 | one point | +2 | −863.02780 | 0.315 0.342 0.448 4.239; 0.343 0.383 0.430 0.973 |
| VASP | supercell | pbesol | 420 eV | 48 | one point |  | −109.91561 | 0.547 0.696 3.923 3.993 |
| VASP | supercell | r2scan+rvv10 | 420 eV | 48 | one point | -1 | −860.63327 | 1.880 2.153 4.100 4.260 |
